# Excerpts of the magnetic runs: Zr2Ti2Mn3Fe2Sn3F44

The nominal charges in Zr2Ti2Mn3Fe2Sn3F44 are Zr +4, Ti +4, Mn +4, Fe +2, Sn +4 and F -1.

Starting structure, polymorph F2 (state F2-190), as r²SCAN+rVV10 relaxed it
atoms  volume (Å³ an atom)
56     12.688

Our DFT code, linear response in r²SCAN+U, polymorph F2, in a first state, with U in = Fe 4.0 eV, Mn 4.0 eV, cell repeated 1×1×1
Crystal: 56 atoms, lattice volume = 710.522 Å³
Mn (atom 46 and its equivalents): n₀ = 4.6894, χ₀ = -0.2772 eV⁻¹, χ = -0.1089 eV⁻¹, U = 5.576 eV
Mn (atom 47 and its equivalents): n₀ = 4.7920, χ₀ = -0.1445 eV⁻¹, χ = -0.0837 eV⁻¹, U = 5.029 eV
Mn (atom 48 and its equivalents): n₀ = 4.7930, χ₀ = -0.1420 eV⁻¹, χ = -0.0829 eV⁻¹, U = 5.015 eV
Fe (atom 49 and its equivalents): n₀ = 5.5846, χ₀ = -0.1522 eV⁻¹, χ = -0.0914 eV⁻¹, U = 4.370 eV
Fe (atom 50 and its equivalents): n₀ = 5.5998, χ₀ = -0.1488 eV⁻¹, χ = -0.0912 eV⁻¹, U = 4.245 eV

Our DFT code, linear response in r²SCAN+U, polymorph F2, in the lowest state of the search below, with U in = Fe 4.31 eV, Mn 5.21 eV, cell repeated 1×1×1
Crystal: 56 atoms, lattice volume = 710.522 Å³
Mn (atom 46 and its equivalents): n₀ = 4.6624, χ₀ = -0.2648 eV⁻¹, χ = -0.1063 eV⁻¹, U = 5.627 eV
Mn (atom 47 and its equivalents): n₀ = 4.7667, χ₀ = -0.1374 eV⁻¹, χ = -0.0809 eV⁻¹, U = 5.073 eV
Mn (atom 48 and its equivalents): n₀ = 4.7671, χ₀ = -0.1359 eV⁻¹, χ = -0.0804 eV⁻¹, U = 5.088 eV
Fe (atom 49 and its equivalents): n₀ = 5.5751, χ₀ = -0.1488 eV⁻¹, χ = -0.0904 eV⁻¹, U = 4.346 eV
Fe (atom 50 and its equivalents): n₀ = 5.5902, χ₀ = -0.1457 eV⁻¹, χ = -0.0902 eV⁻¹, U = 4.222 eV

U by element, polymorph F2. The U used comes from the state before the last search, as the mean over that element's sites, and the last column is how far it moves when recalculated in that search's lowest state
element  U used (eV)  from             change (eV)
Fe       4.31         linear response  -0.03
Mn       5.21         linear response  0.05

Occupation-matrix control in r²SCAN+U, polymorph F2, Mn with 3 electrons on one of the cell's three Mn ions, over which the whole cell's energy is shared, while the others start as they last ended: 12 of 12 starts converged, and the lowest 10 end within 1 meV an ion of each other
above lowest (eV an ion)  gap (eV)  moments (μB)
0.0000                    2.21      F |m| 0.00 to 0.22 Mn |m| 2.58 to 3.28 Fe +3.91,+3.91

Occupation-matrix control in r²SCAN+U, polymorph F2, Mn with 4 electrons on two of the cell's three Mn ions, over which the whole cell's energy is shared, while the others start as they last ended: 9 of 9 starts converged (the shell has 5 high-spin fillings), and the lowest 9 are listed
start                     above lowest (eV an ion)  gap (eV)  moments (μB)
↑ xz yz x2-y2 xy, ↓ none  0.0000                    2.20      F |m| 0.00 to 0.22 Mn |m| 2.58 to 3.28 Fe +3.91,+3.91
↑ z2 xz yz xy, ↓ none     0.0000                    2.20      F |m| 0.00 to 0.22 Mn |m| 2.58 to 3.28 Fe +3.91,+3.91
↑ z2 xz x2-y2 xy, ↓ none  0.0000                    2.20      F |m| 0.00 to 0.22 Mn |m| 2.58 to 3.28 Fe +3.91,+3.91
↑ z2 xz yz x2-y2, ↓ none  0.9998                    0.66      F |m| 0.00 to 0.22 Mn |m| 2.58 to 3.28 Fe +3.91,+3.91
↑ z2 yz x2-y2 xy, ↓ none  1.0065                    0.43      F |m| 0.00 to 0.21 Mn |m| 2.61 to 3.28 Fe +3.91,+3.91
↑ xz yz, ↓ xz yz          1.8061                    2.14      F |m| 0.00 to 0.22 Mn |m| 0.00 to 2.56 Fe +3.91,+3.91
↑ yz xy, ↓ yz xy          1.8062                    2.12      F |m| 0.00 to 0.22 Mn |m| 0.00 to 2.57 Fe +3.91,+3.91
↑ xz yz xy, ↓ xy          2.0340                    1.03      F |m| 0.00 to 0.22 Mn |m| 1.62 to 2.56 Fe +3.91,+3.91
↑ xz yz xy, ↓ yz          2.1208                    1.06      F |m| 0.00 to 0.22 Mn |m| 1.62 to 2.56 Fe +3.91,+3.91

Occupation-matrix control in r²SCAN+U, polymorph F2, Fe with 6 electrons: 9 of 9 starts converged (the shell has 5 high-spin fillings), and the lowest 9 are listed
start                         above lowest (eV an ion)  gap (eV)  moments (μB)
↑ z2 xz yz x2-y2 xy, ↓ xy     0.0000                    2.20      F |m| 0.00 to 0.22 Mn |m| 2.58 to 3.28 Fe +3.91,+3.91
↑ z2 xz yz x2-y2 xy, ↓ yz     0.0000                    2.20      F |m| 0.00 to 0.22 Mn |m| 2.58 to 3.28 Fe +3.91,+3.91
↑ z2 xz yz x2-y2 xy, ↓ xz     0.0000                    2.20      F |m| 0.00 to 0.22 Mn |m| 2.58 to 3.28 Fe +3.91,+3.91
↑ z2 xz yz x2-y2 xy, ↓ z2     0.0000                    2.20      F |m| 0.00 to 0.22 Mn |m| 2.58 to 3.28 Fe +3.91,+3.91
↑ z2 xz yz x2-y2 xy, ↓ x2-y2  0.0000                    2.20      F |m| 0.00 to 0.22 Mn |m| 2.58 to 3.28 Fe +3.91,+3.91
↑ xz yz x2-y2 xy, ↓ yz xy     1.8843                    1.98      Mn |m| 2.57 to 3.28 Fe +2.59,+0.82
↑ z2 yz xy, ↓ z2 yz xy        2.1267                    2.10      Mn |m| 2.57 to 3.27 Fe -0.80,+0.83
↑ z2 xz yz xy, ↓ yz xy        2.6171                    0.00      F |m| 0.00 to 0.17 Mn |m| 2.59 to 3.28 Fe +1.61,+2.46
↑ xz yz xy, ↓ xz yz xy        2.6874                    1.84      Mn |m| 2.57 to 3.27 Fe +0.83,+0.82

U-ramping in r²SCAN+U, polymorph F2
share of U  E (eV)        gap (eV)
0           -87870.17998  1.013
0.1         -87869.15403  1.192
0.2         -87868.14339  1.363
0.4         -87866.16671  1.674
0.6         -87864.24798  1.935
0.8         -87862.38614  2.135
1           -87860.58067  2.204

The routes to the ground state at that U, polymorph F2. Each is named for its start, which the run is free to leave. The fillings tried have the nominal charge's count of electrons, or one within an electron of it. Where none of them beat the state that the search began with, an element's lowest filling is that state's
route                          E (eV)        gap (eV)  moments (μB)
lowest of all                  -87860.58568  2.218     F |m| 0.00 to 0.22 Mn -2.57,-3.27,-3.25 Fe +3.91,+3.91
each element's lowest filling  -87860.58067  2.202     F |m| 0.00 to 0.22 Mn +2.58,+3.28,+3.25 Fe +3.91,+3.91
Our code's search              -87860.58568  2.218     F |m| 0.00 to 0.22 Mn -2.57,-3.27,-3.25 Fe +3.91,+3.91
U-ramping                      -87860.58067  2.204     F |m| 0.00 to 0.22 Mn +2.58,+3.28,+3.25 Fe +3.91,+3.91

The state that goes on, after relaxation of the cell and atoms in r²SCAN+U+D4, polymorph F2
state      atoms  volume (Å³ an atom)  space group  E (eV)        gap (eV)  moments (μB)
filling 1  56     12.998               P1           -87863.41736  2.171     F |m| 0.00 to 0.22 Mn +2.62,+3.31,+3.27 Fe +3.93,+3.94

The primitive cell to which the supercells and wavevectors below refer, and its spins, polymorph F2
a =   7.7496  -0.0029  -0.0070  (Å; length 7.750)
b =   0.0927  10.0188   0.0114  (Å; length 10.019)
c =   3.7113   0.1181   9.3719  (Å; length 10.081)
element  fractional position   moment (μB)
Mn       0.6231 0.6332 0.9252  +2.62
Mn       0.5948 0.0039 0.9912  +3.31
Mn       0.0841 0.5016 0.5026  +3.27
Fe       0.5501 0.3628 0.0920  +3.93
Fe       0.5317 0.1390 0.6016  +3.94

Collinear spin orders in r²SCAN+U, polymorph F2: the lowest 14 of 36, each against parallel spins in its own supercell (rows of the matrix on the primitive cell)
supercell    spins       above parallel (meV a primitive cell)  gap (eV)
110/020/001  uduudduddu  -8.580                                 2.25
110/020/001  uduuududdd  -8.569                                 2.23
110/020/001  uddudduudu  -8.548                                 2.25
110/020/001  udduuduudd  -8.381                                 2.23
100/020/001  uduudduddu  -8.334                                 2.23
100/011/002  ududdduduu  -8.193                                 2.23
100/011/002  uddduduuud  -8.102                                 2.23
100/020/001  udduuduudd  -7.909                                 2.22
100/010/001  uuddu       -3.472                                 2.18
100/010/001  uuudd       -3.399                                 2.17
100/010/001  uuudu       -3.088                                 2.18
100/010/001  uuddd       -2.571                                 2.17
100/010/001  uuuud       -0.654                                 2.18
100/010/001  uuduu       -0.334                                 2.17

The order that is called the lowest from here on, polymorph F2
uduudduddu in 110/020/001

Heisenberg fit, E = −Σ J s·s′ over pairs of unit spins within 7.0 Å, polymorph F2: 36 orders, rms energy 9.920 meV, rms miss of an order that is left out 0.560 meV
pair   distance (Å)  pairs a cell  J (meV)  error (meV)
Fe–Fe  5.51–5.53     2             -0.053   0.032
Fe–Mn  3.11–3.11     1             2.350    0.064
Fe–Mn  3.73–3.73     1             -3.856   0.065
Fe–Mn  4.33–4.33     1             0.025    0.075
Fe–Mn  4.61–4.61     1             -0.001   0.064
Fe–Mn  5.33–5.33     1             -0.127   0.063
Fe–Mn  5.43–5.43     1             -0.170   0.064
Fe–Mn  6.01–6.01     1             -0.012   0.062
Fe–Mn  6.16–6.16     3             -0.024   0.040
Fe–Mn  6.48–6.48     1             0.006    0.058
Mn–Mn  3.77–3.77     1             7.181    0.064
Mn–Mn  4.64–4.64     1             0.026    0.064
Mn–Mn  5.92–5.92     1             0.035    0.062
Mn–Mn  6.33–6.33     1             0.068    0.059

Our DFT code, HSE06, polymorph F2, the lowest order, run in supercell 110/020/001
Crystal: 112 atoms, lattice volume = 1455.807 Å³
Magnetization: 0.0000 μB (475.0000 up, 475.0000 down)
Absolute magnetization: 43.2515 μB (∫|ρ↑−ρ↓|, with the PAW one-centre terms)
E sigma→0 (E₀):  -175405.277369 eV

Our DFT code, HSE06, polymorph F2, a rival (uduuududdd in 110/020/001), run in supercell 110/020/001
Crystal: 112 atoms, lattice volume = 1455.807 Å³
Magnetization: 0.0000 μB (475.0000 up, 475.0000 down)
Absolute magnetization: 43.2590 μB (∫|ρ↑−ρ↓|, with the PAW one-centre terms)
E sigma→0 (E₀):  -175405.277562 eV


Classical Monte Carlo on the fitted couplings, without anisotropy, polymorph F2. The order parameter m is the root of the spins' share in their strongest wavevector, and the other columns are the largest cell's. χ is from the net moment's mean square with nothing subtracted, so in a cell with a net moment it grows with the cell
T (K)  m, 480 spins  m, 1440 spins  m, 3840 spins  C (k_B a spin)  χ (μB/T a spin)  net moment / saturation  wavevector
0.863  0.596         0.649          0.673          1.20            0.424            0.006                    0 0.5 0
1.15   0.336         0.321          0.302          1.26            0.399            0.006                    0 0.5 0
1.52   0.338         0.241          0.212          0.88            0.462            0.008                    0.083 0.5 0
2      0.309         0.244          0.172          0.79            0.4              0.008                    0.417 0.5 0.25
2.5    0.325         0.229          0.163          0.62            0.367            0.009                    0.083 0.5 0.125

Peaks in that Monte Carlo, polymorph F2
spins  peak of m's variance (K)  maximum of smoothed C (K)  its height (k_B a spin)
480    0.93                      0.863                      1.34
1440   1.07                      0.863                      1.12
3840   1.07                      0.863 (the coldest run)    1.24
peak of m's variance for 8 sets of couplings drawn from the fit's errors, each cooled through half as many temperatures, 480 spins (K): 1.34, 0.99, 1.37, 1.38, 1.0, 0.99, 1.02, 1.35
their standard deviation (K): 0.19
m at the lowest temperature (0.863 K), from the smallest cell to the largest: 0.596, 0.649, 0.673
the largest cell's strongest wavevector at the 4 temperatures below the peak: 0 0.5 0 at 4
its highest m there: 0.673, too low to establish an order with one wavevector

The lowest order after its own relaxation in r²SCAN+U+D4, polymorph F2. A supercell has its own k-mesh, so this energy doesn't compare with the primitive cell's
state         atoms  volume (Å³ an atom)  space group  E (eV)        gap (eV)  moments (μB)
lowest order  112    12.991               P1           -175726.8539  2.263     F |m| 0.00 to 0.22 Mn +2.62,-3.29,+3.27,-2.62,+3.29,-3.27 Fe +3.93,-3.94,-3.93,+3.94


Our DFT code, the lowest of the runs with spin–orbit coupling, polymorph F2. Fully relativistic potentials give this energy a zero of its own.
  R²SCAN+U gives a shell that isn't half full too little orbital moment, in an f shell by several times, so its orbital and total
  moments here are unreliable
Magnetization: |M| = 0.0000 μB,  M = (+0.0000, -0.0000, +0.0000) μB
E sigma→0 (E₀):  -175621.387384 eV
--- Hubbard shell moments (per corrected site; Tr N in electrons; μ in μ_B) ---
  shell 0 (Mn): Tr N=4.6584  μ_S=(+3.0311, -0.3311, -0.0067)  μ_L=(-0.0143, +0.0019, +0.0001)  μ=(+3.0168, -0.3292, -0.0066)
  shell 1 (Mn): Tr N=4.7621  μ_S=(-3.8744, +0.4232, +0.0084)  μ_L=(+0.0231, -0.0027, +0.0068)  μ=(-3.8514, +0.4206, +0.0152)
  shell 2 (Mn): Tr N=4.7645  μ_S=(+3.8860, -0.4245, -0.0088)  μ_L=(-0.0246, +0.0027, +0.0066)  μ=(+3.8614, -0.4218, -0.0022)
  shell 3 (Fe): Tr N=5.5746  μ_S=(+4.3207, -0.4720, -0.0096)  μ_L=(+0.0119, -0.0012, -0.0003)  μ=(+4.3325, -0.4732, -0.0099)
  shell 4 (Fe): Tr N=5.5816  μ_S=(-4.3201, +0.4719, +0.0096)  μ_L=(-0.0107, +0.0011, -0.0001)  μ=(-4.3308, +0.4730, +0.0094)
  (the other shells' lines are left out)



Our DFT code, high-frequency dielectric tensor by linear response in HSE06, polymorph F2, and the hybrid's share of exact exchange
  2.388    0.008   -0.002
  0.008    2.449   -0.011
 -0.002   -0.011    2.409
3 / trace = 3 / 7.247 = 0.414

On the structure relaxed in r2SCAN+EpsX+D4, polymorph F2 (112 atoms, P1, 12.389 Å³ an atom). The gaps are between the points of a coarse k-mesh, and so are upper limits
method and order                E (eV)         gap (eV)  net moment (μB)  moments (μB)
r2SCAN+EpsX+D4, lowest order    -175654.18133  7.15      0.0              F |m| 0.00 to 0.19 Mn +2.48,-3.24,+3.31,-2.48,+3.24,-3.31 Fe +4.05,-4.05,-4.05,+4.05
r2SCAN+EpsX+D4, parallel spins  -175654.15075  6.973     42.0             F |m| 0.00 to 0.19 Mn +2.48,+3.24,+3.31,+2.48,+3.24,+3.31 Fe +4.06,+4.05,+4.06,+4.05
HSE06+D4, lowest order          -175415.67138  3.679     0.0              F |m| 0.00 to 0.24 Mn +2.39,-3.16,+3.24,-2.39,+3.16,-3.24 Fe +3.90,-3.89,-3.90,+3.89

The lowest order's own cell after that relaxation, and its moments over 0.3 μB, polymorph F2
a =  -3.5601  -0.0369  -9.1388  (Å; length 9.808)
b =   7.5908  -9.9011  -0.0300  (Å; length 12.476)
c =  -7.7123  -9.8481   0.1555  (Å; length 12.510)
element  fractional position   moment (μB)
Mn       0.0779 0.4951 0.8693  +2.48
Mn       0.0067 0.7964 0.1970  -3.24
Mn       0.5031 0.2902 0.2149  +3.31
Fe       0.9103 0.6000 0.0318  +4.05
Fe       0.3977 0.6969 0.1664  -4.05
Mn       0.0779 0.9951 0.3693  -2.48
Mn       0.0067 0.2964 0.6970  +3.24
Mn       0.5031 0.7902 0.7149  -3.31
Fe       0.9103 0.1000 0.5318  -4.05
Fe       0.3977 0.1969 0.6664  +4.05

Starting structure, polymorph F3 (state F3-1), as r²SCAN+rVV10 relaxed it
atoms  volume (Å³ an atom)
56     13.084

Our DFT code, linear response in r²SCAN+U, polymorph F3, in a first state, with U in = Fe 4.0 eV, Mn 4.0 eV, cell repeated 1×1×1
Crystal: 56 atoms, lattice volume = 732.682 Å³
Mn (atom 46 and its equivalents): n₀ = 4.7438, χ₀ = -0.2838 eV⁻¹, χ = -0.1085 eV⁻¹, U = 5.693 eV
Mn (atom 47 and its equivalents): n₀ = 4.7717, χ₀ = -0.1415 eV⁻¹, χ = -0.0834 eV⁻¹, U = 4.929 eV
Mn (atom 48 and its equivalents): n₀ = 4.8073, χ₀ = -0.1416 eV⁻¹, χ = -0.0819 eV⁻¹, U = 5.147 eV
Fe (atom 49 and its equivalents): n₀ = 5.5344, χ₀ = -0.1324 eV⁻¹, χ = -0.0872 eV⁻¹, U = 3.914 eV
Fe (atom 50 and its equivalents): n₀ = 5.5258, χ₀ = -0.1286 eV⁻¹, χ = -0.0863 eV⁻¹, U = 3.808 eV

Our DFT code, linear response in r²SCAN+U, polymorph F3, in the lowest state of the search below, with U in = Fe 3.86 eV, Mn 5.26 eV, cell repeated 1×1×1
Crystal: 56 atoms, lattice volume = 732.682 Å³
Mn (atom 46 and its equivalents): n₀ = 4.7163, χ₀ = -0.2711 eV⁻¹, χ = -0.1058 eV⁻¹, U = 5.761 eV
Mn (atom 47 and its equivalents): n₀ = 4.7442, χ₀ = -0.1338 eV⁻¹, χ = -0.0805 eV⁻¹, U = 4.952 eV
Mn (atom 48 and its equivalents): n₀ = 4.7814, χ₀ = -0.1356 eV⁻¹, χ = -0.0793 eV⁻¹, U = 5.231 eV
Fe (atom 49 and its equivalents): n₀ = 5.5386, χ₀ = -0.1338 eV⁻¹, χ = -0.0877 eV⁻¹, U = 3.926 eV
Fe (atom 50 and its equivalents): n₀ = 5.5300, χ₀ = -0.1300 eV⁻¹, χ = -0.0868 eV⁻¹, U = 3.824 eV

U by element, polymorph F3. The U used comes from the state before the last search, as the mean over that element's sites, and the last column is how far it moves when recalculated in that search's lowest state
element  U used (eV)  from             change (eV)
Fe       3.86         linear response  0.02
Mn       5.26         linear response  0.05

Occupation-matrix control in r²SCAN+U, polymorph F3, Mn with 3 electrons on one of the cell's three Mn ions, over which the whole cell's energy is shared, while the others start as they last ended: 12 of 12 starts converged, and the lowest 10 end within 1 meV an ion of each other
above lowest (eV an ion)  gap (eV)  moments (μB)
0.0000                    2.72      F |m| 0.00 to 0.16 Mn |m| 2.54 to 3.36 Fe +4.05,+4.10

Occupation-matrix control in r²SCAN+U, polymorph F3, Mn with 4 electrons on two of the cell's three Mn ions, over which the whole cell's energy is shared, while the others start as they last ended: 9 of 9 starts converged (the shell has 5 high-spin fillings), and the lowest 9 are listed
start                     above lowest (eV an ion)  gap (eV)  moments (μB)
↑ z2 xz yz xy, ↓ none     0.0000                    2.72      F |m| 0.00 to 0.16 Mn |m| 2.54 to 3.36 Fe +4.05,+4.10
↑ z2 yz x2-y2 xy, ↓ none  0.0000                    2.72      F |m| 0.00 to 0.16 Mn |m| 2.54 to 3.36 Fe +4.05,+4.10
↑ z2 xz x2-y2 xy, ↓ none  0.0000                    2.72      F |m| 0.00 to 0.16 Mn |m| 2.54 to 3.36 Fe +4.05,+4.10
↑ xz yz x2-y2 xy, ↓ none  0.7451                    0.68      F |m| 0.00 to 0.16 Mn |m| 2.54 to 3.32 Fe +4.05,+4.10
↑ xz yz xy, ↓ yz          1.3178                    3.55      F |m| 0.00 to 0.11 Mn |m| 1.59 to 2.54 Fe +4.05,+4.10
↑ xz xy, ↓ xz xy          1.7928                    3.47      F |m| 0.00 to 0.12 Mn |m| 0.00 to 2.54 Fe +4.05,+4.10
↑ yz xy, ↓ yz xy          1.7932                    3.47      F |m| 0.00 to 0.12 Mn |m| 0.00 to 2.54 Fe +4.05,+4.10
↑ z2 xz yz x2-y2, ↓ none  2.0612                    0.10      F |m| 0.00 to 0.16 Mn |m| 2.54 to 3.39 Fe +4.05,+4.10
↑ xz yz xy, ↓ xy          2.3252                    1.93      F |m| 0.00 to 0.11 Mn |m| 1.63 to 2.54 Fe +4.06,+4.10

Occupation-matrix control in r²SCAN+U, polymorph F3, Fe with 6 electrons: 9 of 9 starts converged (the shell has 5 high-spin fillings), and the lowest 9 are listed
start                         above lowest (eV an ion)  gap (eV)  moments (μB)
↑ z2 xz yz x2-y2 xy, ↓ xy     0.0000                    2.72      F |m| 0.00 to 0.16 Mn |m| 2.54 to 3.36 Fe +4.05,+4.10
↑ z2 xz yz x2-y2 xy, ↓ yz     0.0000                    2.72      F |m| 0.00 to 0.16 Mn |m| 2.54 to 3.36 Fe +4.05,+4.10
↑ z2 xz yz x2-y2 xy, ↓ xz     0.0000                    2.73      F |m| 0.00 to 0.16 Mn |m| 2.54 to 3.36 Fe +4.06,+4.10
↑ z2 xz yz x2-y2 xy, ↓ x2-y2  0.0000                    2.72      F |m| 0.00 to 0.16 Mn |m| 2.54 to 3.36 Fe +4.05,+4.10
↑ z2 xz yz x2-y2 xy, ↓ z2     0.0000                    2.72      F |m| 0.00 to 0.16 Mn |m| 2.54 to 3.36 Fe +4.05,+4.10
↑ xz yz xy, ↓ xz yz xy        2.2097                    2.73      Mn |m| 2.54 to 3.36 Fe -0.86,-0.88
↑ xz yz x2-y2 xy, ↓ yz xy     2.6260                    2.56      Mn |m| 2.54 to 3.36 Fe +0.90,+0.88
↑ yz x2-y2 xy, ↓ yz x2-y2 xy  2.6294                    2.58      Mn |m| 2.54 to 3.36 Fe -0.84,-0.87
↑ xz yz x2-y2 xy, ↓ xz xy     2.6676                    2.35      Mn |m| 2.54 to 3.36 Fe +0.91,+0.88

U-ramping in r²SCAN+U, polymorph F3
share of U  E (eV)        gap (eV)
0           -87870.40725  1.282
0.1         -87869.42097  1.51
0.2         -87868.44794  1.698
0.4         -87866.54147  2.035
0.6         -87864.68771  2.316
0.8         -87862.88683  2.545
1           -87861.13931  2.721

The routes to the ground state at that U, polymorph F3. Each is named for its start, which the run is free to leave. The fillings tried have the nominal charge's count of electrons, or one within an electron of it. Where none of them beat the state that the search began with, an element's lowest filling is that state's
route                          E (eV)        gap (eV)  moments (μB)
lowest of all                  -87861.18124  2.767     F |m| 0.00 to 0.11 Mn -2.54,-3.36,-3.23 Fe +4.05,+4.10
each element's lowest filling  -87861.13933  2.722     F |m| 0.00 to 0.16 Mn +2.54,+3.36,+3.24 Fe +4.05,+4.10
Our code's search              -87861.18124  2.767     F |m| 0.00 to 0.11 Mn -2.54,-3.36,-3.23 Fe +4.05,+4.10
U-ramping                      -87861.13931  2.721     F |m| 0.00 to 0.16 Mn +2.54,+3.36,+3.24 Fe +4.05,+4.10

The state that goes on, after relaxation of the cell and atoms in r²SCAN+U+D4, polymorph F3
state      atoms  volume (Å³ an atom)  space group  E (eV)        gap (eV)  moments (μB)
filling 1  56     13.329               P1           -87863.97428  2.464     F |m| 0.00 to 0.15 Mn +2.60,+3.40,+3.29 Fe +4.07,+4.11

The primitive cell to which the supercells and wavevectors below refer, and its spins, polymorph F3
a =   5.2993  -0.0030   0.0104  (Å; length 5.299)
b =  -1.5747   9.6126   0.0093  (Å; length 9.741)
c =  -2.4525  -1.8422  14.6469  (Å; length 14.965)
element  fractional position   moment (μB)
Mn       0.0985 0.0266 0.4952  +2.60
Mn       0.0757 0.0731 0.1105  +3.40
Mn       0.2530 0.5197 0.3177  +3.29
Fe       0.8091 0.5264 0.4824  +4.07
Fe       0.1276 0.5332 0.9722  +4.11

Collinear spin orders in r²SCAN+U, polymorph F3: the lowest 14 of 38, each against parallel spins in its own supercell (rows of the matrix on the primitive cell)
supercell    spins       above parallel (meV a primitive cell)  gap (eV)
100/010/002  uddudduudu  -40.421                                2.43
100/010/001  udduu       -40.406                                2.43
100/010/001  uuudd       -40.251                                2.43
100/011/002  uddudduudu  -40.236                                2.45
100/020/001  udduuduudd  -40.209                                2.45
101/010/002  uuududdudd  -40.181                                2.50
101/011/002  uuduuuddud  -40.098                                2.47
100/020/001  uuduuddudd  -39.805                                2.45
101/011/002  uuududdudd  -39.783                                2.50
101/010/002  udududuudd  -39.422                                2.50
100/010/001  uddud       -39.262                                2.44
100/020/001  uuududddud  -39.249                                2.45
100/010/001  uuduu       -39.217                                2.44
100/010/001  ududu       -39.066                                2.44

The order that is called the lowest from here on, polymorph F3
uddudduudu in 100/010/002


Our DFT code, HSE06, polymorph F3, the lowest order, run in supercell 100/010/002
Crystal: 112 atoms, lattice volume = 1492.815 Å³
Magnetization: 0.0000 μB (475.0000 up, 475.0000 down)
Absolute magnetization: 43.2544 μB (∫|ρ↑−ρ↓|, with the PAW one-centre terms)
E sigma→0 (E₀):  -175406.404864 eV

Our DFT code, HSE06, polymorph F3, a rival (udduu in 100/010/001), run in supercell 100/010/002
Crystal: 112 atoms, lattice volume = 1492.815 Å³
Magnetization: 10.0000 μB (480.0000 up, 470.0000 down)
Absolute magnetization: 43.2575 μB (∫|ρ↑−ρ↓|, with the PAW one-centre terms)
E sigma→0 (E₀):  -175406.404832 eV

That rival above the lowest order, polymorph F3. It is the closest among the orders that fit one supercell with the lowest, kept their moments before the hybrid and differ from it in the fitted pairs' alignments. The hybrid's difference is rounded to a hundredth of a meV
functional  meV a primitive cell
r²SCAN+U    0.015
HSE06       0.020

Classical Monte Carlo on the fitted couplings, without anisotropy, polymorph F3. Those that aren't determined keep the damped fit's own values. The order parameter m is the root of the spins' share in their strongest wavevector, and the other columns are the largest cell's. χ is from the net moment's mean square with nothing subtracted, so in a cell with a net moment it grows with the cell
T (K)  m, 320 spins  m, 1200 spins  m, 3840 spins  C (k_B a spin)  χ (μB/T a spin)  net moment / saturation  wavevector
1.59   0.635         0.438          0.553          1.03            0.353            0.007                    0 0.5 0.167
2      0.557         0.454          0.418          1.14            0.327            0.007                    0 0.5 0.333
2.61   0.500         0.382          0.356          1.06            0.404            0.009                    0 0.5 0.333
3.46   0.413         0.334          0.298          0.84            0.465            0.012                    0 0.5 0.333
4.59   0.397         0.297          0.216          0.72            0.557            0.015                    0 0.5 0.5
5.68   0.377         0.289          0.223          0.65            0.325            0.012                    0 0.5 0.167
7.54   0.378         0.253          0.174          0.55            0.347            0.015                    0 0.375 0.833

Peaks in that Monte Carlo, polymorph F3
spins  peak of m's variance (K)  maximum of smoothed C (K)  its height (k_B a spin)
320    2.39                      1.83                       1.24
1200   2.16                      1.97                       1.21
3840   3.4                       1.83                       1.22
peak of m's variance for 8 sets of couplings drawn from the fit's errors, each cooled through half as many temperatures, 320 spins (K): 4.52, 4.25, 6.94, 2.79, 1.84, 2.09, 7.95, 2.91
their standard deviation (K): 2.25
m at the lowest temperature (1.59 K), from the smallest cell to the largest: 0.635, 0.438, 0.553
the largest cell's strongest wavevector at the 12 temperatures below the peak: 0 0.5 0.167 at 6; 0 0.5 0.333 at 5; 0 0.5 0 at 1
its highest m there: 0.553, too low to establish an order with one wavevector

The lowest order after its own relaxation in r²SCAN+U+D4, polymorph F3. A supercell has its own k-mesh, so this energy doesn't compare with the primitive cell's
state         atoms  volume (Å³ an atom)  space group  E (eV)        gap (eV)  moments (μB)
lowest order  112    13.321               P1           -175728.0327  2.482     F |m| 0.00 to 0.10 Mn +2.60,-3.40,-3.27,-2.60,+3.40,+3.27 Fe +4.06,-4.11,-4.06,+4.11


Our DFT code, the lowest of the runs with spin–orbit coupling, polymorph F3. Fully relativistic potentials give this energy a zero of its own.
  R²SCAN+U gives a shell that isn't half full too little orbital moment, in an f shell by several times, so its orbital and total
  moments here are unreliable
Magnetization: |M| = 0.0000 μB,  M = (-0.0000, -0.0000, +0.0000) μB
E sigma→0 (E₀):  -175622.517363 eV
--- Hubbard shell moments (per corrected site; Tr N in electrons; μ in μ_B) ---
  shell 0 (Mn): Tr N=4.7117  μ_S=(+0.4271, -1.0784, -2.8307)  μ_L=(-0.0021, +0.0057, +0.0154)  μ=(+0.4250, -1.0727, -2.8154)
  shell 1 (Mn): Tr N=4.7357  μ_S=(-0.5459, +1.3784, +3.6185)  μ_L=(-0.0008, -0.0083, -0.0289)  μ=(-0.5467, +1.3701, +3.5896)
  shell 2 (Mn): Tr N=4.7753  μ_S=(-0.5458, +1.3778, +3.6165)  μ_L=(+0.0078, -0.0083, -0.0160)  μ=(-0.5380, +1.3695, +3.6005)
  shell 3 (Fe): Tr N=5.5417  μ_S=(+0.6112, -1.5435, -4.0517)  μ_L=(+0.0009, -0.0039, -0.0072)  μ=(+0.6121, -1.5473, -4.0589)
  shell 4 (Fe): Tr N=5.5264  μ_S=(-0.6135, +1.5492, +4.0665)  μ_L=(-0.0012, +0.0021, +0.0063)  μ=(-0.6148, +1.5513, +4.0728)
  (the other shells' lines are left out)



Our DFT code, high-frequency dielectric tensor by linear response in HSE06, polymorph F3, and the hybrid's share of exact exchange
  2.338    0.018    0.018
  0.018    2.332    0.003
  0.018    0.003    2.327
3 / trace = 3 / 6.997 = 0.429

On the structure relaxed in r2SCAN+EpsX+D4, polymorph F3 (112 atoms, P1, 12.955 Å³ an atom). The gaps are between the points of a coarse k-mesh, and so are upper limits
method and order                E (eV)         gap (eV)  net moment (μB)  moments (μB)
r2SCAN+EpsX+D4, lowest order    -175652.27545  7.804     0.0              Mn +2.47,-3.34,-3.22,-2.47,+3.34,+3.22 Fe +4.19,-4.24,-4.19,+4.24
r2SCAN+EpsX+D4, parallel spins  -175652.19611  7.576     42.0             F |m| 0.00 to 0.15 Mn +2.47,+3.34,+3.23,+2.47,+3.34,+3.23 Fe +4.20,+4.24,+4.20,+4.24
HSE06+D4, lowest order          -175417.29294  3.744     0.0              Mn +2.34,-3.26,-3.14,-2.34,+3.26,+3.14 Fe +4.03,-4.09,-4.03,+4.09

The lowest order's own cell after that relaxation, and its moments over 0.3 μB, polymorph F3
a =   5.2598   0.0004  -0.0090  (Å; length 5.260)
b =  -1.5569   9.4892  -0.0196  (Å; length 9.616)
c =   0.2821  -3.7458  29.0782  (Å; length 29.320)
element  fractional position   moment (μB)
Mn       0.8569 0.0274 0.2469  +2.47
Mn       0.0134 0.0716 0.0559  -3.34
Mn       0.0921 0.5179 0.1588  -3.22
Fe       0.5704 0.5296 0.2414  +4.19
Fe       0.6322 0.5305 0.4864  -4.24
Mn       0.3569 0.0274 0.7469  -2.47
Mn       0.5134 0.0716 0.5559  +3.34
Mn       0.5921 0.5179 0.6589  +3.22
Fe       0.0704 0.5296 0.7414  -4.19
Fe       0.1322 0.5305 0.9864  +4.24
